# A comparison of methods: NaLi6Cr8CuO28 (part 2 of 2)

The nominal charges in NaLi6Cr8CuO28 are Na +1, Li +1, Cr +6, Cu +1 and O -2.

VASP's OUTCAR for polymorph S151, relaxed in r2SCAN+rVV10
  FREE ENERGIE OF THE ION-ELECTRON SYSTEM (eV)
  ---------------------------------------------------
  free  energy   TOTEN  =      -416.57295469 eV
  energy  without entropy=     -416.57295469  energy(sigma->0) =     -416.57295469
  in kB      -6.07148    -6.17435    -6.09415    -0.03146     0.02128    -0.16697
  external pressure =       -6.11 kB  Pullay stress =        0.00 kB
 VOLUME and BASIS-vectors are now :
 -----------------------------------------------------------------------------
  energy-cutoff  :      600.00
  volume of cell :      501.56
      direct lattice vectors                 reciprocal lattice vectors
     7.331059060  0.001536397  0.038130584     0.136606915 -0.051350121 -0.036570781
     2.807236806  7.423472122  0.062666638    -0.000001252  0.134752130 -0.005188825
     2.605347148  0.355546867  9.232809565    -0.000564164 -0.000702544  0.108495645
  length of vectors
     7.331158383  7.936777932  9.599948948     0.150451674  0.134851995  0.108499387

VASP's OUTCAR for LiCr3O8, relaxed in r2SCAN+D3(BJ)
  FREE ENERGIE OF THE ION-ELECTRON SYSTEM (eV)
  ---------------------------------------------------
  free  energy   TOTEN  =      -256.33249710 eV
  energy  without entropy=     -256.33249710  energy(sigma->0) =     -256.33249710
 Edisp (eV)   -1.98153
  in kB     -10.62309   -10.69086   -10.92614     0.00000     0.00000     0.00000
  external pressure =      -10.75 kB  Pullay stress =        0.00 kB
 VOLUME and BASIS-vectors are now :
 -----------------------------------------------------------------------------
  energy-cutoff  :      600.00
  volume of cell :      271.78
      direct lattice vectors                 reciprocal lattice vectors
     0.000000000  0.000000000  5.440536025     0.000000000  0.000000000  0.183805418
     6.126311534  0.000000000  0.000000000     0.163230354  0.000000000  0.000000000
     0.000000000  8.153988220  0.000000000     0.000000000  0.122639373  0.000000000
  length of vectors
     5.440536025  6.126311534  8.153988220     0.183805418  0.163230354  0.122639373

VASP's OUTCAR for LiCr3O8, relaxed in r2SCAN+D4
  FREE ENERGIE OF THE ION-ELECTRON SYSTEM (eV)
  ---------------------------------------------------
  free  energy   TOTEN  =      -256.24679758 eV
  energy  without entropy=     -256.24679758  energy(sigma->0) =     -256.24679758
  Edisp (eV):   -1.88961
  in kB     -10.80971   -11.04291   -11.30968     0.00000     0.00000     0.00000
  external pressure =      -11.05 kB  Pullay stress =        0.00 kB
 VOLUME and BASIS-vectors are now :
 -----------------------------------------------------------------------------
  energy-cutoff  :      600.00
  volume of cell :      272.70
      direct lattice vectors                 reciprocal lattice vectors
     0.000000000  0.000000000  5.441595650     0.000000000  0.000000000  0.183769626
     6.140387558  0.000000000  0.000000000     0.162856170  0.000000000  0.000000000
     0.000000000  8.161422811  0.000000000     0.000000000  0.122527655  0.000000000
  length of vectors
     5.441595650  6.140387558  8.161422811     0.183769626  0.162856170  0.122527655

VASP's OUTCAR for LiCr3O8, relaxed in r2SCAN+rVV10
  FREE ENERGIE OF THE ION-ELECTRON SYSTEM (eV)
  ---------------------------------------------------
  free  energy   TOTEN  =      -248.81653865 eV
  energy  without entropy=     -248.81653865  energy(sigma->0) =     -248.81653865
  in kB     -12.02047   -12.42365   -12.72513     0.00000     0.00000     0.00000
  external pressure =      -12.39 kB  Pullay stress =        0.00 kB
 VOLUME and BASIS-vectors are now :
 -----------------------------------------------------------------------------
  energy-cutoff  :      600.00
  volume of cell :      271.70
      direct lattice vectors                 reciprocal lattice vectors
     0.000000000  0.000000000  5.444411461     0.000000000  0.000000000  0.183674582
     6.120487418  0.000000000  0.000000000     0.163385680  0.000000000  0.000000000
     0.000000000  8.153642551  0.000000000     0.000000000  0.122644572  0.000000000
  length of vectors
     5.444411461  6.120487418  8.153642551     0.183674582  0.163385680  0.122644572

VASP's OUTCAR for Li2CrO4, relaxed in r2SCAN+D3(BJ)
  FREE ENERGIE OF THE ION-ELECTRON SYSTEM (eV)
  ---------------------------------------------------
  free  energy   TOTEN  =      -388.09689401 eV
  energy  without entropy=     -388.09689401  energy(sigma->0) =     -388.09689401
 Edisp (eV)   -2.68980
  in kB      -7.56521    -7.56521    -7.55784    -0.00030     0.00000     0.00000
  external pressure =       -7.56 kB  Pullay stress =        0.00 kB
 VOLUME and BASIS-vectors are now :
 -----------------------------------------------------------------------------
  energy-cutoff  :      600.00
  volume of cell :      516.59
      direct lattice vectors                 reciprocal lattice vectors
     6.942918942  4.008496120  3.093643913     0.072015820  0.041578353  0.107747803
    -6.942918942  4.008496120  3.093643913    -0.072015820  0.041578353  0.107747803
     0.000000000 -8.016992241  3.093643913     0.000000000 -0.083156706  0.107747803
  length of vectors
     8.593183185  8.593183185  8.593183185     0.136105205  0.136105205  0.136105205

VASP's OUTCAR for Li2CrO4, relaxed in r2SCAN+D4
  FREE ENERGIE OF THE ION-ELECTRON SYSTEM (eV)
  ---------------------------------------------------
  free  energy   TOTEN  =      -387.50716469 eV
  energy  without entropy=     -387.50716469  energy(sigma->0) =     -387.50716469
  Edisp (eV):   -2.09167
  in kB      -7.35642    -7.35642    -7.35301    -0.00029     0.00000     0.00000
  external pressure =       -7.36 kB  Pullay stress =        0.00 kB
 VOLUME and BASIS-vectors are now :
 -----------------------------------------------------------------------------
  energy-cutoff  :      600.00
  volume of cell :      518.47
      direct lattice vectors                 reciprocal lattice vectors
     6.952695111  4.014140394  3.096189149     0.071914559  0.041519890  0.107659228
    -6.952695111  4.014140394  3.096189149    -0.071914559  0.041519890  0.107659228
    -0.000000000 -8.028280788  3.096189149     0.000000000 -0.083039780  0.107659228
  length of vectors
     8.604631291  8.604631291  8.604631291     0.135963651  0.135963651  0.135963651

VASP's OUTCAR for Li2CrO4, relaxed in r2SCAN+rVV10
  FREE ENERGIE OF THE ION-ELECTRON SYSTEM (eV)
  ---------------------------------------------------
  free  energy   TOTEN  =      -376.80176454 eV
  energy  without entropy=     -376.80176454  energy(sigma->0) =     -376.80176454
  in kB      -6.28500    -6.28500    -6.25685    -0.00020     0.00000    -0.00000
  external pressure =       -6.28 kB  Pullay stress =        0.00 kB
 VOLUME and BASIS-vectors are now :
 -----------------------------------------------------------------------------
  energy-cutoff  :      600.00
  volume of cell :      516.58
      direct lattice vectors                 reciprocal lattice vectors
     6.945191909  4.009808418  3.091543783     0.071992251  0.041564746  0.107820997
    -6.945191909  4.009808418  3.091543783    -0.071992251  0.041564746  0.107820997
     0.000000000 -8.019616837  3.091543783     0.000000000 -0.083129491  0.107820997
  length of vectors
     8.594876216  8.594876216  8.594876216     0.136146538  0.136146538  0.136146538

VASP's OUTCAR for Na2Cr2O7 (P-1), relaxed in r2SCAN+D3(BJ)
  FREE ENERGIE OF THE ION-ELECTRON SYSTEM (eV)
  ---------------------------------------------------
  free  energy   TOTEN  =      -421.40069573 eV
  energy  without entropy=     -421.40069573  energy(sigma->0) =     -421.40069573
 Edisp (eV)   -3.40962
  in kB      -5.04230    -5.00177    -4.97133    -0.04936    -0.04971    -0.04993
  external pressure =       -5.01 kB  Pullay stress =        0.00 kB
 VOLUME and BASIS-vectors are now :
 -----------------------------------------------------------------------------
  energy-cutoff  :      600.00
  volume of cell :      599.25
      direct lattice vectors                 reciprocal lattice vectors
     7.573291315 -0.010656538 -0.007451862     0.131938332 -0.046829686 -0.039390452
     3.064085357  8.638570236 -0.006885498     0.000145476  0.115694267 -0.017602331
     3.224912490  1.388282765  9.151373158     0.000107545  0.000048916  0.109227899
  length of vectors
     7.573302478  9.165891240  9.801786586     0.145438478  0.117025752  0.109227963

VASP's OUTCAR for Na2Cr2O7 (P-1), relaxed in r2SCAN+D4
  FREE ENERGIE OF THE ION-ELECTRON SYSTEM (eV)
  ---------------------------------------------------
  free  energy   TOTEN  =      -420.43460567 eV
  energy  without entropy=     -420.43460567  energy(sigma->0) =     -420.43460567
  Edisp (eV):   -2.41192
  in kB      -5.68020    -5.80118    -5.66344    -0.00014    -0.01880    -0.03728
  external pressure =       -5.71 kB  Pullay stress =        0.00 kB
 VOLUME and BASIS-vectors are now :
 -----------------------------------------------------------------------------
  energy-cutoff  :      600.00
  volume of cell :      605.27
      direct lattice vectors                 reciprocal lattice vectors
     7.611390748 -0.001238429 -0.007364231     0.131336505 -0.046576408 -0.039225141
     3.067449969  8.651303885 -0.002001337     0.000001979  0.115584788 -0.017392228
     3.234509129  1.382535243  9.188382446     0.000105263 -0.000012154  0.108797858
  length of vectors
     7.611394412  9.179014774  9.838690206     0.144766194  0.116885982  0.108797910

VASP's OUTCAR for Na2Cr2O7 (P-1), relaxed in r2SCAN+rVV10
  FREE ENERGIE OF THE ION-ELECTRON SYSTEM (eV)
  ---------------------------------------------------
  free  energy   TOTEN  =      -406.82950399 eV
  energy  without entropy=     -406.82950399  energy(sigma->0) =     -406.82950399
  in kB      -7.89975    -7.35434    -7.52648    -0.15976    -0.09219     0.05694
  external pressure =       -7.59 kB  Pullay stress =        0.00 kB
 VOLUME and BASIS-vectors are now :
 -----------------------------------------------------------------------------
  energy-cutoff  :      600.00
  volume of cell :      598.89
      direct lattice vectors                 reciprocal lattice vectors
     7.572915113 -0.006432420  0.000156010     0.132010626 -0.046778859 -0.039525497
     3.060683656  8.633491455  0.004500545     0.000098720  0.115802059 -0.017384575
     3.228221854  1.372079164  9.158019940    -0.000002297 -0.000056112  0.109203126
  length of vectors
     7.572917847  9.159966124  9.806801048     0.145524335  0.117099744  0.109203141

VASP's OUTCAR for CrCuO4, relaxed in r2SCAN+D3(BJ)
  FREE ENERGIE OF THE ION-ELECTRON SYSTEM (eV)
  ---------------------------------------------------
  free  energy   TOTEN  =      -121.92414894 eV
  energy  without entropy=     -121.92414894  energy(sigma->0) =     -121.92414894
 Edisp (eV)   -1.14052
  in kB      -9.12750   -10.40585    -9.15276     0.00000     0.00000     0.00000
  external pressure =       -9.56 kB  Pullay stress =        0.00 kB
 VOLUME and BASIS-vectors are now :
 -----------------------------------------------------------------------------
  energy-cutoff  :      600.00
  volume of cell :      137.26
      direct lattice vectors                 reciprocal lattice vectors
     2.704835074 -4.345684036 -0.000000000     0.184854154 -0.115056685  0.000000000
     2.704835074  4.345684036 -0.000000000     0.184854154  0.115056685 -0.000000000
     0.000000000  0.000000000  5.838608983     0.000000000  0.000000000  0.171273672
  length of vectors
     5.118701253  5.118701253  5.838608983     0.217736306  0.217736306  0.171273672

VASP's OUTCAR for CrCuO4, relaxed in r2SCAN+D4
  FREE ENERGIE OF THE ION-ELECTRON SYSTEM (eV)
  ---------------------------------------------------
  free  energy   TOTEN  =      -121.91742552 eV
  energy  without entropy=     -121.91742552  energy(sigma->0) =     -121.91742552
  Edisp (eV):   -1.13270
  in kB     -10.82887   -10.29398   -11.23547     0.00000     0.00000     0.00000
  external pressure =      -10.79 kB  Pullay stress =        0.00 kB
 VOLUME and BASIS-vectors are now :
 -----------------------------------------------------------------------------
  energy-cutoff  :      600.00
  volume of cell :      137.14
      direct lattice vectors                 reciprocal lattice vectors
     2.707156930 -4.324114337 -0.000000000     0.184695610 -0.115630615  0.000000000
     2.707156930  4.324114337 -0.000000000     0.184695610  0.115630615 -0.000000000
     0.000000000  0.000000000  5.857608611     0.000000000  0.000000000  0.170718132
  length of vectors
     5.101633410  5.101633410  5.857608611     0.217905731  0.217905731  0.170718132

VASP's OUTCAR for CrCuO4, relaxed in r2SCAN+rVV10
  FREE ENERGIE OF THE ION-ELECTRON SYSTEM (eV)
  ---------------------------------------------------
  free  energy   TOTEN  =      -117.83401101 eV
  energy  without entropy=     -117.83401101  energy(sigma->0) =     -117.83401101
  in kB     -10.87018   -11.16633    -9.56782     0.00000     0.00000     0.00000
  external pressure =      -10.53 kB  Pullay stress =        0.00 kB
 VOLUME and BASIS-vectors are now :
 -----------------------------------------------------------------------------
  energy-cutoff  :      600.00
  volume of cell :      136.50
      direct lattice vectors                 reciprocal lattice vectors
     2.709722534 -4.311732860  0.000000000     0.184520737 -0.115962657  0.000000000
     2.709722534  4.311732860  0.000000000     0.184520737  0.115962657 -0.000000000
     0.000000000  0.000000000  5.841319882    -0.000000000  0.000000000  0.171194186
  length of vectors
     5.092507876  5.092507876  5.841319882     0.217934028  0.217934028  0.171194186

VASP's OUTCAR for Li2Cr2O7, relaxed in r2SCAN+D3(BJ)
  FREE ENERGIE OF THE ION-ELECTRON SYSTEM (eV)
  ---------------------------------------------------
  free  energy   TOTEN  =      -427.10907898 eV
  energy  without entropy=     -427.10907898  energy(sigma->0) =     -427.10907898
 Edisp (eV)   -3.65475
  in kB      -8.09706    -7.99375    -8.02719     0.00000     0.00000    -0.01029
  external pressure =       -8.04 kB  Pullay stress =        0.00 kB
 VOLUME and BASIS-vectors are now :
 -----------------------------------------------------------------------------
  energy-cutoff  :      600.00
  volume of cell :      492.70
      direct lattice vectors                 reciprocal lattice vectors
     6.548007967 -0.000000000 -0.001350480     0.152723913  0.000000000  0.027691124
    -0.000000000  8.213914144  0.000000000     0.000000000  0.121744638  0.000000000
    -1.661022296  0.000000000  9.160979633     0.000022514  0.000000000  0.109162714
  length of vectors
     6.548008107  8.213914144  9.310346014     0.155214019  0.121744638  0.109162716

VASP's OUTCAR for Li2Cr2O7, relaxed in r2SCAN+D4
  FREE ENERGIE OF THE ION-ELECTRON SYSTEM (eV)
  ---------------------------------------------------
  free  energy   TOTEN  =      -426.25454467 eV
  energy  without entropy=     -426.25454467  energy(sigma->0) =     -426.25454467
  Edisp (eV):   -2.76535
  in kB      -9.15402    -9.28412    -9.21964     0.00000     0.00000    -0.07411
  external pressure =       -9.22 kB  Pullay stress =        0.00 kB
 VOLUME and BASIS-vectors are now :
 -----------------------------------------------------------------------------
  energy-cutoff  :      600.00
  volume of cell :      498.16
      direct lattice vectors                 reciprocal lattice vectors
     6.580882793  0.000000000 -0.011895831     0.152005603  0.000000000  0.027829883
     0.000000000  8.231960885  0.000000000     0.000000000  0.121477739  0.000000000
    -1.684120744  0.000000000  9.198593821     0.000196577  0.000000000  0.108748259
  length of vectors
     6.580893545  8.231960885  9.351491376     0.154532216  0.121477739  0.108748436

VASP's OUTCAR for Li2Cr2O7, relaxed in r2SCAN+rVV10
  FREE ENERGIE OF THE ION-ELECTRON SYSTEM (eV)
  ---------------------------------------------------
  free  energy   TOTEN  =      -414.15718693 eV
  energy  without entropy=     -414.15718693  energy(sigma->0) =     -414.15718693
  in kB      -8.45797    -8.74225    -8.82298     0.00000     0.00000     0.03981
  external pressure =       -8.67 kB  Pullay stress =        0.00 kB
 VOLUME and BASIS-vectors are now :
 -----------------------------------------------------------------------------
  energy-cutoff  :      600.00
  volume of cell :      493.31
      direct lattice vectors                 reciprocal lattice vectors
     6.545568063 -0.000000000 -0.014177301     0.152834279  0.000000000  0.027309400
    -0.000000000  8.221306951 -0.000000000     0.000000000  0.121635162  0.000000000
    -1.638658297  0.000000000  9.170584504     0.000236275  0.000000000  0.109086523
  length of vectors
     6.545583416  8.221306951  9.315837115     0.155255016  0.121635162  0.109086778

VASP's OUTCAR for O2 gas, relaxed in r2SCAN+D3(BJ)
  FREE ENERGIE OF THE ION-ELECTRON SYSTEM (eV)
  ---------------------------------------------------
  free  energy   TOTEN  =       -12.04109081 eV
  energy  without entropy=      -12.04109081  energy(sigma->0) =      -12.04109081
 Edisp (eV)   -0.00177
  in kB      -0.04013    -0.03435    -0.06117    -0.00011    -0.00223     0.00113
  external pressure =       -0.05 kB  Pullay stress =        0.00 kB
 VOLUME and BASIS-vectors are now :
 -----------------------------------------------------------------------------
  energy-cutoff  :      600.00
  volume of cell :     1634.34
      direct lattice vectors                 reciprocal lattice vectors
    11.284980000 -0.000000000  0.000000000     0.088613360 -0.000000000 -0.000000000
     0.000000000 11.338940000  0.000000000     0.000000000  0.088191665 -0.000000000
     0.000000000  0.000000000 12.772320000    -0.000000000 -0.000000000  0.078294311
  length of vectors
    11.284980000 11.338940000 12.772320000     0.088613360  0.088191665  0.078294311

VASP's OUTCAR for O2 gas, relaxed in r2SCAN+D4
  FREE ENERGIE OF THE ION-ELECTRON SYSTEM (eV)
  ---------------------------------------------------
  free  energy   TOTEN  =       -12.04109732 eV
  energy  without entropy=      -12.04109732  energy(sigma->0) =      -12.04109732
  Edisp (eV):   -0.00178
  in kB      -0.04054    -0.03446    -0.06125    -0.00008    -0.00223     0.00109
  external pressure =       -0.05 kB  Pullay stress =        0.00 kB
 VOLUME and BASIS-vectors are now :
 -----------------------------------------------------------------------------
  energy-cutoff  :      600.00
  volume of cell :     1634.34
      direct lattice vectors                 reciprocal lattice vectors
    11.284980000 -0.000000000 -0.000000000     0.088613360 -0.000000000 -0.000000000
     0.000000000 11.338940000  0.000000000     0.000000000  0.088191665 -0.000000000
     0.000000000  0.000000000 12.772320000    -0.000000000 -0.000000000  0.078294311
  length of vectors
    11.284980000 11.338940000 12.772320000     0.088613360  0.088191665  0.078294311

VASP's OUTCAR for O2 gas, relaxed in r2SCAN+rVV10
  FREE ENERGIE OF THE ION-ELECTRON SYSTEM (eV)
  ---------------------------------------------------
  free  energy   TOTEN  =       -11.51832217 eV
  energy  without entropy=      -11.51832217  energy(sigma->0) =      -11.51832217
  in kB      -0.04017    -0.03443    -0.06015    -0.00006    -0.00220     0.00086
  external pressure =       -0.04 kB  Pullay stress =        0.00 kB
 VOLUME and BASIS-vectors are now :
 -----------------------------------------------------------------------------
  energy-cutoff  :      600.00
  volume of cell :     1634.34
      direct lattice vectors                 reciprocal lattice vectors
    11.284980000 -0.000000000 -0.000000000     0.088613360 -0.000000000 -0.000000000
     0.000000000 11.338940000  0.000000000     0.000000000  0.088191665 -0.000000000
     0.000000000  0.000000000 12.772320000     0.000000000 -0.000000000  0.078294311
  length of vectors
    11.284980000 11.338940000 12.772320000     0.088613360  0.088191665  0.078294311

VASP's OUTCAR for NaCr3O8, relaxed in r2SCAN+D3(BJ)
  FREE ENERGIE OF THE ION-ELECTRON SYSTEM (eV)
  ---------------------------------------------------
  free  energy   TOTEN  =      -127.48421390 eV
  energy  without entropy=     -127.48421390  energy(sigma->0) =     -127.48421390
 Edisp (eV)   -0.93486
  in kB      -8.97729    -9.05231    -9.04292     0.00000     0.00000     0.04487
  external pressure =       -9.02 kB  Pullay stress =        0.00 kB
 VOLUME and BASIS-vectors are now :
 -----------------------------------------------------------------------------
  energy-cutoff  :      600.00
  volume of cell :      152.63
      direct lattice vectors                 reciprocal lattice vectors
     4.186235080 -2.728339034  0.003890139     0.119437409 -0.183261682  0.001780930
     4.186235080  2.728339034  0.003890139     0.119437409  0.183261682  0.001780930
    -0.099627029  0.000000000  6.681448783    -0.000139080 -0.000000000  0.149666064
  length of vectors
     4.996840318  4.996840318  6.682191510     0.218753995  0.218753995  0.149666129

VASP's OUTCAR for NaCr3O8, relaxed in r2SCAN+D4
  FREE ENERGIE OF THE ION-ELECTRON SYSTEM (eV)
  ---------------------------------------------------
  free  energy   TOTEN  =      -127.41926936 eV
  energy  without entropy=     -127.41926936  energy(sigma->0) =     -127.41926936
  Edisp (eV):   -0.86683
  in kB      -8.93950    -9.01384    -8.96445     0.00000     0.00000     0.05901
  external pressure =       -8.97 kB  Pullay stress =        0.00 kB
 VOLUME and BASIS-vectors are now :
 -----------------------------------------------------------------------------
  energy-cutoff  :      600.00
  volume of cell :      153.19
      direct lattice vectors                 reciprocal lattice vectors
     4.192594220 -2.728213371  0.005006699     0.119255820 -0.183270123  0.001745422
     4.192594220  2.728213371  0.005006699     0.119255820  0.183270123  0.001745422
    -0.098004858 -0.000000000  6.696174407    -0.000178334  0.000000000  0.149336391
  length of vectors
     5.002101514  5.002101514  6.696891565     0.218661691  0.218661691  0.149336498

VASP's OUTCAR for NaCr3O8, relaxed in r2SCAN+rVV10
  FREE ENERGIE OF THE ION-ELECTRON SYSTEM (eV)
  ---------------------------------------------------
  free  energy   TOTEN  =      -123.50992126 eV
  energy  without entropy=     -123.50992126  energy(sigma->0) =     -123.50992126
  in kB      -9.61555    -9.64412    -9.35497     0.00000     0.00000     0.14291
  external pressure =       -9.54 kB  Pullay stress =        0.00 kB
 VOLUME and BASIS-vectors are now :
 -----------------------------------------------------------------------------
  energy-cutoff  :      600.00
  volume of cell :      152.16
      direct lattice vectors                 reciprocal lattice vectors
     4.177567397 -2.730087494  0.002874452     0.119685518 -0.183144314  0.001977357
     4.177567397  2.730087494  0.002874452     0.119685518  0.183144314  0.001977357
    -0.110209375 -0.000000000  6.670755513    -0.000103146  0.000000000  0.149906353
  length of vectors
     4.990536579  4.990536579  6.671665850     0.218792990  0.218792990  0.149906389

VASP's OUTCAR for Na2Cr2O7 (form 2), relaxed in r2SCAN+D3(BJ)
  FREE ENERGIE OF THE ION-ELECTRON SYSTEM (eV)
  ---------------------------------------------------
  free  energy   TOTEN  =      -210.62875337 eV
  energy  without entropy=     -210.62875337  energy(sigma->0) =     -210.62875337
 Edisp (eV)   -1.71385
  in kB      -6.07709    -6.22787    -6.52223     0.05195     0.01392    -0.45343
  external pressure =       -6.28 kB  Pullay stress =        0.00 kB
 VOLUME and BASIS-vectors are now :
 -----------------------------------------------------------------------------
  energy-cutoff  :      600.00
  volume of cell :      297.82
      direct lattice vectors                 reciprocal lattice vectors
     6.747480465  0.043969362  0.067117379     0.148248533 -0.011237558  0.002831273
     0.516739614  6.827415484  0.041530550    -0.000294470  0.146895897 -0.066629376
     0.099129489  2.941542298  6.484696837    -0.001532504 -0.000824469  0.154606630
  length of vectors
     6.747957519  6.847068483  7.121361584     0.148700795  0.161300852  0.154616424

VASP's OUTCAR for Na2Cr2O7 (form 2), relaxed in r2SCAN+D4
  FREE ENERGIE OF THE ION-ELECTRON SYSTEM (eV)
  ---------------------------------------------------
  free  energy   TOTEN  =      -210.14028439 eV
  energy  without entropy=     -210.14028439  energy(sigma->0) =     -210.14028439
  Edisp (eV):   -1.21919
  in kB      -6.72884    -6.43388    -6.90633     0.13363    -0.14597     0.25294
  external pressure =       -6.69 kB  Pullay stress =        0.00 kB
 VOLUME and BASIS-vectors are now :
 -----------------------------------------------------------------------------
  energy-cutoff  :      600.00
  volume of cell :      298.48
      direct lattice vectors                 reciprocal lattice vectors
     6.700048045  0.015421665  0.006784851     0.149272940 -0.010599139  0.004066052
     0.484424427  6.821012720 -0.003590392    -0.000271482  0.146590807 -0.065105772
     0.028063132  2.900484095  6.530552896    -0.000155235  0.000091605  0.153086373
  length of vectors
     6.700069228  6.838193799  7.145748152     0.149703992  0.160398565  0.153086479

VASP's OUTCAR for Na2Cr2O7 (form 2), relaxed in r2SCAN+rVV10
  FREE ENERGIE OF THE ION-ELECTRON SYSTEM (eV)
  ---------------------------------------------------
  free  energy   TOTEN  =      -203.35842221 eV
  energy  without entropy=     -203.35842221  energy(sigma->0) =     -203.35842221
  in kB      -7.31208    -6.83002    -7.13628     0.03999    -0.17018    -0.12562
  external pressure =       -7.09 kB  Pullay stress =        0.00 kB
 VOLUME and BASIS-vectors are now :
 -----------------------------------------------------------------------------
  energy-cutoff  :      600.00
  volume of cell :      293.01
      direct lattice vectors                 reciprocal lattice vectors
     6.670920871  0.028432422  0.078366187     0.149787785  0.010997771  0.005931699
    -0.494948692  6.774081276 -0.061117225    -0.001388795  0.148101843  0.064487588
    -0.049599054 -2.832705320  6.504507453    -0.001817690  0.001259084  0.154274012
  length of vectors
     6.671441742  6.792413905  7.094737254     0.150308072  0.161538644  0.154289857

VASP's OUTCAR for Cr2CuO4, relaxed in r2SCAN+D3(BJ)
  FREE ENERGIE OF THE ION-ELECTRON SYSTEM (eV)
  ---------------------------------------------------
  free  energy   TOTEN  =      -166.11703716 eV
  energy  without entropy=     -166.09500255  energy(sigma->0) =     -166.10601985
 Edisp (eV)   -1.49368
  in kB     -15.36907   -15.36907   -15.51303     0.00000     0.00000     0.00000
  external pressure =      -15.42 kB  Pullay stress =        0.00 kB
 VOLUME and BASIS-vectors are now :
 -----------------------------------------------------------------------------
  energy-cutoff  :      600.00
  volume of cell :      140.96
      direct lattice vectors                 reciprocal lattice vectors
    -2.992671322  2.992671322  3.934820823     0.000000000  0.167074813  0.127070589
     2.992671322 -2.992671322  3.934820823     0.167074813  0.000000000  0.127070589
     2.992671322  2.992671322 -3.934820823     0.167074813  0.167074813  0.000000000
  length of vectors
     5.778838827  5.778838827  5.778838827     0.209906950  0.209906950  0.236279466

VASP's OUTCAR for Cr2CuO4, relaxed in r2SCAN+D4
  FREE ENERGIE OF THE ION-ELECTRON SYSTEM (eV)
  ---------------------------------------------------
  free  energy   TOTEN  =      -166.33833808 eV
  energy  without entropy=     -166.31573577  energy(sigma->0) =     -166.32703693
  Edisp (eV):   -1.71145
  in kB     -16.07144   -16.07144   -15.96972     0.00000    -0.00000     0.00000
  external pressure =      -16.04 kB  Pullay stress =        0.00 kB
 VOLUME and BASIS-vectors are now :
 -----------------------------------------------------------------------------
  energy-cutoff  :      600.00
  volume of cell :      141.41
      direct lattice vectors                 reciprocal lattice vectors
    -2.994838418  2.994838418  3.941643424     0.000000000  0.166953915  0.126850642
     2.994838418 -2.994838418  3.941643424     0.166953915  0.000000000  0.126850642
     2.994838418  2.994838418 -3.941643424     0.166953915  0.166953915  0.000000000
  length of vectors
     5.785729616  5.785729616  5.785729616     0.209677599  0.209677599  0.236108491

VASP's OUTCAR for Cr2CuO4, relaxed in r2SCAN+rVV10
  FREE ENERGIE OF THE ION-ELECTRON SYSTEM (eV)
  ---------------------------------------------------
  free  energy   TOTEN  =      -161.20909308 eV
  energy  without entropy=     -161.19109438  energy(sigma->0) =     -161.20009373
  in kB     -15.18820   -15.18820   -13.66332     0.00000     0.00000     0.00000
  external pressure =      -14.68 kB  Pullay stress =        0.00 kB
 VOLUME and BASIS-vectors are now :
 -----------------------------------------------------------------------------
  energy-cutoff  :      600.00
  volume of cell :      140.71
      direct lattice vectors                 reciprocal lattice vectors
    -2.999016893  2.999016893  3.911252735     0.000000000  0.166721302  0.127836280
     2.999016893 -2.999016893  3.911252735     0.166721302  0.000000000  0.127836280
     2.999016893  2.999016893 -3.911252735     0.166721302  0.166721302  0.000000000
  length of vectors
     5.769410942  5.769410942  5.769410942     0.210090711  0.210090711  0.235779526

VASP's OUTCAR for Na2CrO4, relaxed in r2SCAN+D3(BJ)
  FREE ENERGIE OF THE ION-ELECTRON SYSTEM (eV)
  ---------------------------------------------------
  free  energy   TOTEN  =      -126.11946980 eV
  energy  without entropy=     -126.11946980  energy(sigma->0) =     -126.11946980
 Edisp (eV)   -1.03604
  in kB      -5.17763    -5.22132    -5.23203     0.00000     0.00000     0.00000
  external pressure =       -5.21 kB  Pullay stress =        0.00 kB
 VOLUME and BASIS-vectors are now :
 -----------------------------------------------------------------------------
  energy-cutoff  :      600.00
  volume of cell :      184.60
      direct lattice vectors                 reciprocal lattice vectors
     2.888534012 -4.529596425  0.000000000     0.173098187 -0.110385110  0.000000000
     2.888534012  4.529596425  0.000000000     0.173098187  0.110385110 -0.000000000
     0.000000000  0.000000000  7.054345878    -0.000000000  0.000000000  0.141756588
  length of vectors
     5.372231614  5.372231614  7.054345878     0.205299427  0.205299427  0.141756588

VASP's OUTCAR for Na2CrO4, relaxed in r2SCAN+D4
  FREE ENERGIE OF THE ION-ELECTRON SYSTEM (eV)
  ---------------------------------------------------
  free  energy   TOTEN  =      -125.77852911 eV
  energy  without entropy=     -125.77852911  energy(sigma->0) =     -125.77852911
  Edisp (eV):   -0.68949
  in kB      -5.20739    -5.23486    -5.28287     0.00000     0.00000     0.00000
  external pressure =       -5.24 kB  Pullay stress =        0.00 kB
 VOLUME and BASIS-vectors are now :
 -----------------------------------------------------------------------------
  energy-cutoff  :      600.00
  volume of cell :      185.90
      direct lattice vectors                 reciprocal lattice vectors
     2.897839249 -4.543494473  0.000000000     0.172542352 -0.110047454  0.000000000
     2.897839249  4.543494473  0.000000000     0.172542352  0.110047454 -0.000000000
     0.000000000  0.000000000  7.059528170    -0.000000000  0.000000000  0.141652526
  length of vectors
     5.388952991  5.388952991  7.059528170     0.204649225  0.204649225  0.141652526

VASP's OUTCAR for Na2CrO4, relaxed in r2SCAN+rVV10
  FREE ENERGIE OF THE ION-ELECTRON SYSTEM (eV)
  ---------------------------------------------------
  free  energy   TOTEN  =      -121.59086338 eV
  energy  without entropy=     -121.59086338  energy(sigma->0) =     -121.59086338
  in kB      -4.51331    -4.36903    -4.80923     0.00000    -0.00000     0.00000
  external pressure =       -4.56 kB  Pullay stress =        0.00 kB
 VOLUME and BASIS-vectors are now :
 -----------------------------------------------------------------------------
  energy-cutoff  :      600.00
  volume of cell :      184.19
      direct lattice vectors                 reciprocal lattice vectors
     2.883763872 -4.524963793  0.000000000     0.173384515 -0.110498122  0.000000000
     2.883763872  4.524963793  0.000000000     0.173384515  0.110498122 -0.000000000
     0.000000000  0.000000000  7.057526932    -0.000000000  0.000000000  0.141692693
  length of vectors
     5.365761027  5.365761027  7.057526932     0.205601617  0.205601617  0.141692693
